# Ordering by a cluster expansion and Monte Carlo: Mg2SbP3O12

DFT here is VASP in r²SCAN+rVV10.

## The cells

The lattice of Mg2SbP3O12 (F1), in its primitive cell (Å, degrees and fractional coordinates), with the shared sites' fillings Mg 0.667, Sb 0.333
Cmcm; a 4.704, b 4.704, c 6.383, α 90.0, β 90.0, γ 112.4
Mg/Sb 0.000 0.000 0.500
Mg/Sb 0.000 0.000 0.000
P 0.651 0.349 0.250
P 0.349 0.651 0.750
O 0.289 0.225 0.250
O 0.775 0.711 0.250
O 0.711 0.775 0.750
O 0.225 0.289 0.750
O 0.754 0.246 0.049
O 0.246 0.754 0.951
O 0.754 0.246 0.451
O 0.246 0.754 0.549

The last line of VASP's OSZICAR on the fine mesh, in eV for the primitive cell
F1-1, 36 atoms: 1 F= -.34680155E+03 E0= -.34680155E+03  d E =-.516920E-14
O2, 36 atoms: 1 F= -.34674172E+03 E0= -.34674172E+03  d E =-.194407E-31
O3, 36 atoms: 1 F= -.34664475E+03 E0= -.34664475E+03  d E =-.181638E-27
O4, 36 atoms: 1 F= -.34648111E+03 E0= -.34648111E+03  d E =-.154025E-12
O5, 36 atoms: 1 F= -.34639345E+03 E0= -.34639345E+03  d E =-.209899E-14
O6, 36 atoms: 1 F= -.34626578E+03 E0= -.34626578E+03  d E =-.488881E-11
O7, 36 atoms: 1 F= -.34625321E+03 E0= -.34625321E+03  d E =-.469889E-31
O8, 36 atoms: 1 F= -.34624028E+03 E0= -.34624028E+03  d E =-.423799E-24
O9, 36 atoms: 1 F= -.34612152E+03 E0= -.34612152E+03  d E =-.115602E-21
O10, 36 atoms: 1 F= -.34610542E+03 E0= -.34610542E+03  d E =-.548193E-24
O11, 36 atoms: 1 F= -.34585197E+03 E0= -.34585197E+03  d E =-.110966E-28
O12, 36 atoms: 1 F= -.34576884E+03 E0= -.34576884E+03  d E =-.179972E-12
O13, 36 atoms: 1 F= -.34576361E+03 E0= -.34576361E+03  d E =-.238702E-29
F1-SQS, 36 atoms: 1 F= -.34569068E+03 E0= -.34569068E+03  d E =-.673967E-22
O15, 36 atoms: 1 F= -.34567625E+03 E0= -.34567625E+03  d E =-.206621E-28
O16, 36 atoms: 1 F= -.34428775E+03 E0= -.34428775E+03  d E =-.855253E-30
O17, 36 atoms: 1 F= -.34427312E+03 E0= -.34427304E+03  d E =-.150445E-03
O18, 36 atoms: 1 F= -.34376644E+03 E0= -.34376642E+03  d E =-.320521E-04
O19, 36 atoms: 1 F= -.34161996E+03 E0= -.34158379E+03  d E =-.723480E-01
O20, 36 atoms: 1 F= -.34149794E+03 E0= -.34146735E+03  d E =-.611737E-01

Orderings in DFT, in meV per atom from the lowest. Those without an earlier name are named O with their rank
| Ordering | Atoms | Space group | Volume (Å³/atom) | Gap in r²SCAN+rVV10 (eV) | DFT | Predicted with it left out |
| --- | --- | --- | --- | --- | --- | --- |
| F1-1 | 36 | P-1 | 10.97 | 3.074 | 0.00 | 1.00 |
| O2 | 36 | C2/c | 10.84 | 2.535 | 1.66 | −1.26 |
| O3 | 36 | C2/m | 10.93 | 2.986 | 4.36 | 7.28 |
| O4 | 36 | C222_1 | 10.83 | 2.425 | 8.90 | 13.67 |
| O5 | 36 | C2/m | 11.05 | 1.830 | 11.34 | 13.93 |
| O6 | 36 | C2/m | 11.01 | 2.412 | 14.88 | 18.14 |
| O7 | 36 | P-1 | 10.94 | 2.349 | 15.23 | 19.26 |
| O8 | 36 | C2/m | 11.12 | 2.234 | 15.59 | 18.00 |
| O9 | 36 | P-1 | 11.03 | 2.342 | 18.89 | 19.95 |
| O10 | 36 | P-1 | 11.11 | 2.340 | 19.34 | 19.86 |
| O11 | 36 | C2/m | 10.96 | 1.870 | 26.38 | 22.89 |
| O12 | 36 | P2_1 | 11.13 | 2.559 | 28.69 | 30.46 |
| O13 | 36 | Cmc2_1 | 10.94 | 1.248 | 28.83 | 20.98 |
| F1-SQS | 36 | C2 | 10.86 | 2.085 | 30.86 | 28.98 |
| O15 | 36 | P-1 | 11.06 | 1.895 | 31.26 | 24.42 |
| O16 | 36 | Cmcm | 10.95 | 1.660 | 69.83 | 75.36 |
| O17 | 36 | Cm | 11.13 | 0.354 | 70.24 | 74.87 |
| O18 | 36 | P1 | 11.09 | 0.444 | 84.31 | 73.63 |
| O19 | 36 | P1 | 11.58 | 0.000 | 144.94 | 158.89 |
| O20 | 36 | C2 | 11.32 | 0.000 | 148.17 | 134.75 |

## The lowest new orderings as DFT relaxed them

O2: a 7.804, b 7.898, c 8.260, α 114.3, β 90.0, γ 119.6
Mg 0.176 0.846 0.830
Mg 0.331 0.155 0.670
P 0.940 0.679 0.414
P 0.060 0.322 0.586
O 0.130 0.818 0.571
O 0.965 0.505 0.244
O 0.870 0.183 0.430
O 0.035 0.496 0.756
O 0.893 0.801 0.346
O 0.107 0.199 0.655
O 0.761 0.529 0.475
O 0.239 0.472 0.526
Sb 0.500 0.500 0.500
Mg 0.669 0.846 0.330
P 0.262 0.322 0.086
P 0.399 0.000 0.250
O 0.461 0.496 0.256
O 0.313 0.183 0.930
O 0.189 0.829 0.092
O 0.360 0.172 0.409
O 0.232 0.472 0.026
O 0.430 0.871 0.322
O 0.092 0.199 0.155
O 0.560 0.130 0.179
Mg 0.824 0.155 0.170
Sb 0.000 0.500 0.000
P 0.601 0.000 0.750
P 0.739 0.679 0.914
O 0.811 0.172 0.909
O 0.640 0.829 0.592
O 0.540 0.505 0.744
O 0.688 0.818 0.071
O 0.570 0.130 0.679
O 0.768 0.529 0.975
O 0.440 0.871 0.822
O 0.909 0.801 0.846
Energy 1.66 meV per atom.

O3: a 6.426, b 7.800, c 8.770, α 63.6, β 89.6, γ 89.1
Mg 0.000 0.000 0.000
Mg 0.500 0.000 0.000
P 0.249 0.689 0.328
P 0.751 0.983 0.328
O 0.244 0.883 0.176
O 0.232 0.716 0.499
O 0.768 0.785 0.499
O 0.756 0.941 0.176
O 0.439 0.574 0.339
O 0.561 0.086 0.339
O 0.044 0.580 0.334
O 0.956 0.086 0.334
Sb 0.000 0.334 0.332
Mg 0.500 0.335 0.330
P 0.249 0.017 0.672
P 0.751 0.311 0.672
O 0.232 0.215 0.501
O 0.244 0.059 0.824
O 0.756 0.117 0.824
O 0.768 0.284 0.501
O 0.439 0.914 0.661
O 0.561 0.426 0.661
O 0.044 0.914 0.666
O 0.956 0.420 0.666
Sb 0.000 0.666 0.668
Mg 0.500 0.665 0.670
P 0.236 0.346 0.000
P 0.764 0.654 0.000
O 0.234 0.554 0.836
O 0.234 0.390 0.164
O 0.766 0.446 0.164
O 0.766 0.610 0.836
O 0.441 0.256 0.000
O 0.559 0.744 0.000
O 0.038 0.252 0.000
O 0.962 0.748 0.000
Energy 4.36 meV per atom.

O4: a 6.369, b 7.799, c 8.764, α 116.4, β 90.0, γ 90.0
Sb 0.750 1.000 0.332
Mg 0.250 0.998 0.329
P 0.000 0.986 0.000
P 0.500 0.681 0.000
O 0.987 0.942 0.163
O 0.013 0.779 0.837
O 0.487 0.725 0.837
O 0.513 0.889 0.163
O 0.203 0.082 0.005
O 0.297 0.590 0.005
O 0.797 0.077 0.995
O 0.703 0.585 0.995
Mg 0.750 0.334 0.000
Mg 0.250 0.333 1.000
P 0.985 0.317 0.672
P 0.515 0.022 0.672
O 0.002 0.274 0.823
O 0.988 0.118 0.500
O 0.512 0.050 0.500
O 0.498 0.217 0.823
O 0.195 0.418 0.663
O 0.305 0.912 0.663
O 0.795 0.422 0.664
O 0.705 0.910 0.664
Mg 0.750 0.669 0.671
Sb 0.250 0.668 0.668
P 0.015 0.645 0.328
P 0.485 0.350 0.328
O 0.012 0.618 0.500
O 0.998 0.451 0.177
O 0.502 0.393 0.177
O 0.488 0.549 0.500
O 0.205 0.758 0.336
O 0.295 0.246 0.336
O 0.805 0.755 0.337
O 0.695 0.249 0.337
Energy 8.90 meV per atom.

O5: a 5.253, b 8.039, c 10.087, α 98.4, β 90.0, γ 109.1
Mg 0.157 0.315 0.829
Mg 0.014 0.029 0.999
P 0.630 0.261 0.011
P 0.705 0.410 0.640
O 0.358 0.195 0.933
O 0.836 0.195 0.933
O 0.994 0.495 0.721
O 0.500 0.495 0.721
O 0.606 0.212 0.148
O 0.734 0.468 0.506
O 0.736 0.474 0.019
O 0.609 0.219 0.655
Sb 0.833 0.667 0.167
Mg 0.651 0.304 0.334
P 0.308 0.617 0.345
P 0.358 0.717 0.989
O 0.025 0.534 0.266
O 0.508 0.534 0.266
O 0.640 0.799 0.068
O 0.158 0.799 0.068
O 0.269 0.540 0.479
O 0.396 0.793 0.855
O 0.405 0.812 0.360
O 0.260 0.521 0.974
Mg 0.509 0.018 0.505
Sb 0.333 0.667 0.667
P 0.961 0.923 0.694
P 0.036 0.072 0.323
O 0.672 0.838 0.613
O 0.165 0.838 0.613
O 0.308 0.139 0.401
O 0.829 0.139 0.401
O 0.932 0.865 0.828
O 0.060 0.121 0.185
O 0.057 0.114 0.679
O 0.929 0.860 0.315
Energy 11.34 meV per atom.

O6: a 5.249, b 8.050, c 10.022, α 97.7, β 90.0, γ 109.0
Mg 0.500 0.500 0.000
Sb 0.334 0.168 0.179
P 0.862 0.224 0.987
P 0.138 0.776 0.013
O 0.140 0.293 0.071
O 0.653 0.293 0.071
O 0.860 0.707 0.929
O 0.347 0.707 0.929
O 0.760 0.020 0.980
O 0.240 0.980 0.020
O 0.896 0.292 0.857
O 0.104 0.708 0.143
Mg 0.156 0.812 0.340
Mg 0.000 0.500 0.500
P 0.537 0.575 0.321
P 0.804 0.108 0.350
O 0.811 0.640 0.397
O 0.329 0.640 0.397
O 0.518 0.025 0.264
O 0.007 0.025 0.264
O 0.432 0.364 0.320
O 0.901 0.302 0.345
O 0.559 0.617 0.179
O 0.768 0.036 0.480
Mg 0.844 0.188 0.660
Sb 0.666 0.832 0.821
P 0.196 0.892 0.650
P 0.463 0.425 0.679
O 0.482 0.975 0.736
O 0.993 0.975 0.736
O 0.189 0.360 0.603
O 0.671 0.360 0.603
O 0.099 0.698 0.655
O 0.568 0.636 0.680
O 0.232 0.964 0.520
O 0.441 0.383 0.821
Energy 14.88 meV per atom.

O7: a 4.716, b 7.973, c 10.817, α 86.2, β 83.8, γ 77.3
Mg 0.187 0.637 0.844
Sb 0.000 1.000 0.000
P 0.554 0.941 0.799
P 0.114 0.715 0.541
O 0.864 0.917 0.847
O 0.556 0.059 0.675
O 0.787 0.773 0.499
O 0.109 0.605 0.660
O 0.347 0.050 0.899
O 0.312 0.629 0.437
O 0.477 0.778 0.775
O 0.184 0.892 0.570
Sb 0.500 1.000 0.500
Mg 0.330 0.348 0.669
P 0.886 0.284 0.460
P 0.446 0.059 0.202
O 0.213 0.227 0.501
O 0.892 0.394 0.341
O 0.136 0.083 0.154
O 0.444 0.941 0.326
O 0.688 0.370 0.563
O 0.653 0.950 0.102
O 0.816 0.108 0.431
O 0.523 0.222 0.226
Mg 0.813 0.363 0.156
Mg 0.670 0.652 0.331
P 0.213 0.627 0.143
P 0.787 0.373 0.858
O 0.530 0.593 0.174
O 0.199 0.757 0.017
O 0.470 0.407 0.826
O 0.801 0.243 0.984
O 0.005 0.725 0.240
O 0.996 0.274 0.761
O 0.147 0.466 0.099
O 0.853 0.534 0.901
Energy 15.23 meV per atom.

O8: a 5.250, b 7.949, c 10.304, α 99.0, β 90.0, γ 109.3
Sb 0.837 0.674 0.174
Mg 0.655 0.310 0.348
P 0.204 0.407 0.143
P 0.464 0.927 0.190
O 0.489 0.494 0.217
O 0.006 0.494 0.217
O 0.175 0.842 0.108
O 0.668 0.842 0.108
O 0.105 0.209 0.141
O 0.562 0.124 0.184
O 0.234 0.467 0.006
O 0.430 0.859 0.317
Mg 0.500 1.000 0.500
Mg 0.346 0.690 0.651
P 0.870 0.738 0.487
P 0.131 0.261 0.513
O 0.149 0.819 0.558
O 0.671 0.819 0.558
O 0.851 0.181 0.442
O 0.330 0.181 0.442
O 0.769 0.537 0.463
O 0.232 0.463 0.537
O 0.905 0.808 0.348
O 0.096 0.191 0.652
Sb 0.163 0.325 0.826
Mg 0.000 1.000 1.000
P 0.537 0.072 0.810
P 0.797 0.593 0.857
O 0.826 0.158 0.892
O 0.333 0.158 0.892
O 0.512 0.506 0.783
O 0.995 0.506 0.783
O 0.438 0.875 0.816
O 0.896 0.790 0.859
O 0.571 0.141 0.683
O 0.767 0.533 0.994
Energy 15.59 meV per atom.

O9: a 4.718, b 7.907, c 10.944, α 86.1, β 84.6, γ 78.0
Sb 0.500 0.003 0.491
Mg 0.680 0.641 0.327
P 0.709 0.626 0.639
P 0.957 0.041 0.694
O 0.704 0.753 0.522
O 0.023 0.594 0.685
O 0.962 0.913 0.811
O 0.642 0.073 0.648
O 0.643 0.459 0.609
O 0.023 0.207 0.724
O 0.500 0.725 0.739
O 0.166 0.941 0.594
Sb 0.166 0.663 0.842
Mg 0.333 0.333 0.666
P 0.383 0.287 0.973
P 0.615 0.717 0.038
O 0.368 0.420 0.846
O 0.698 0.254 0.005
O 0.614 0.596 0.150
O 0.299 0.756 0.985
O 0.308 0.127 0.929
O 0.695 0.885 0.056
O 0.175 0.390 0.065
O 0.810 0.618 0.929
Mg 0.833 0.333 0.166
Mg 0.985 0.026 0.006
P 0.050 0.949 0.295
P 0.282 0.379 0.360
O 0.052 0.070 0.183
O 0.367 0.911 0.348
O 0.298 0.247 0.487
O 0.967 0.412 0.328
O 0.971 0.782 0.277
O 0.358 0.539 0.404
O 0.855 0.048 0.404
O 0.490 0.277 0.268
Energy 18.89 meV per atom.

O10: a 4.741, b 8.070, c 10.902, α 85.2, β 82.4, γ 75.5
Sb 0.174 0.671 0.825
Mg 0.000 1.000 0.000
P 0.550 0.955 0.796
P 0.113 0.730 0.534
O 0.877 0.897 0.837
O 0.547 0.068 0.679
O 0.797 0.762 0.504
O 0.130 0.599 0.663
O 0.351 0.035 0.903
O 0.318 0.626 0.437
O 0.494 0.778 0.769
O 0.187 0.885 0.574
Mg 0.500 1.000 0.500
Mg 0.317 0.324 0.644
P 0.887 0.270 0.467
P 0.450 0.045 0.205
O 0.203 0.238 0.496
O 0.870 0.400 0.338
O 0.123 0.103 0.164
O 0.453 0.932 0.322
O 0.682 0.374 0.564
O 0.649 0.964 0.098
O 0.813 0.115 0.427
O 0.506 0.222 0.232
Sb 0.827 0.329 0.176
Mg 0.683 0.676 0.357
P 0.210 0.608 0.128
P 0.790 0.392 0.872
O 0.535 0.556 0.159
O 0.208 0.722 0.003
O 0.465 0.444 0.842
O 0.792 0.278 0.998
O 0.009 0.705 0.226
O 0.991 0.295 0.774
O 0.136 0.441 0.098
O 0.864 0.559 0.903
Energy 19.34 meV per atom.

O11: a 5.245, b 6.450, c 11.957, α 89.4, β 102.7, γ 90.0
Mg 1.000 0.500 0.999
Mg 1.000 1.000 0.999
P 0.545 0.240 0.090
P 0.454 0.760 0.908
O 0.267 0.250 0.019
O 0.752 0.250 0.019
O 0.732 0.750 0.979
O 0.247 0.750 0.979
O 0.588 0.064 0.175
O 0.411 0.936 0.823
O 0.581 0.454 0.163
O 0.418 0.545 0.835
Sb 0.338 0.498 0.676
Mg 0.333 0.003 0.665
P 0.884 0.262 0.767
P 0.782 0.740 0.564
O 0.596 0.267 0.681
O 0.086 0.267 0.681
O 0.066 0.729 0.642
O 0.576 0.729 0.642
O 0.912 0.057 0.824
O 0.750 0.939 0.500
O 0.914 0.461 0.829
O 0.746 0.541 0.492
Sb 0.661 0.502 0.322
Mg 0.666 0.996 0.333
P 0.217 0.259 0.434
P 0.115 0.738 0.231
O 0.934 0.270 0.357
O 0.423 0.270 0.357
O 0.403 0.733 0.317
O 0.914 0.733 0.317
O 0.249 0.060 0.498
O 0.087 0.943 0.174
O 0.253 0.459 0.506
O 0.085 0.538 0.170
Energy 26.38 meV per atom.

O12: a 4.683, b 6.654, c 12.868, α 90.0, β 91.8, γ 90.0
Mg 0.631 0.515 0.778
Sb 0.674 0.998 0.837
P 0.790 0.231 0.057
P 0.210 0.731 0.943
O 0.818 0.204 0.937
O 0.103 0.260 0.101
O 0.182 0.704 0.063
O 0.897 0.760 0.899
O 0.631 0.062 0.103
O 0.356 0.940 0.928
O 0.644 0.440 0.072
O 0.369 0.562 0.897
Sb 0.326 0.498 0.163
Mg 0.369 0.015 0.222
P 0.483 0.278 0.389
P 0.857 0.735 0.287
O 0.490 0.303 0.261
O 0.792 0.267 0.428
O 0.854 0.736 0.403
O 0.535 0.724 0.238
O 0.338 0.072 0.390
O 0.985 0.918 0.241
O 0.327 0.457 0.427
O 0.993 0.537 0.246
Mg 0.988 0.508 0.510
Mg 0.012 0.008 0.490
P 0.143 0.235 0.713
P 0.517 0.778 0.611
O 0.146 0.236 0.597
O 0.465 0.224 0.762
O 0.510 0.803 0.739
O 0.208 0.767 0.572
O 0.007 0.037 0.754
O 0.673 0.957 0.573
O 0.015 0.418 0.759
O 0.662 0.572 0.610
Energy 28.69 meV per atom.

O13: a 5.244, b 6.446, c 11.938, α 90.0, β 102.7, γ 90.0
Sb 0.665 0.498 0.829
Mg 0.662 0.992 0.824
P 0.219 0.268 0.938
P 0.116 0.734 0.732
O 0.935 0.264 0.859
O 0.424 0.264 0.859
O 0.404 0.728 0.818
O 0.914 0.728 0.818
O 0.250 0.057 0.001
O 0.091 0.945 0.682
O 0.255 0.456 0.010
O 0.083 0.540 0.665
Mg 0.996 0.504 0.492
Mg 0.004 0.004 0.508
P 0.545 0.244 0.590
P 0.455 0.744 0.410
O 0.267 0.257 0.519
O 0.752 0.257 0.519
O 0.733 0.757 0.481
O 0.248 0.757 0.481
O 0.584 0.060 0.668
O 0.416 0.951 0.331
O 0.584 0.451 0.669
O 0.416 0.560 0.332
Mg 0.338 0.492 0.176
Sb 0.335 0.998 0.171
P 0.884 0.234 0.268
P 0.781 0.768 0.062
O 0.596 0.228 0.182
O 0.086 0.228 0.182
O 0.065 0.764 0.141
O 0.576 0.764 0.141
O 0.917 0.040 0.335
O 0.745 0.956 0.990
O 0.909 0.445 0.318
O 0.750 0.557 0.999
Energy 28.83 meV per atom.

O15: a 4.712, b 6.491, c 13.036, α 91.0, β 92.6, γ 88.9
Mg 0.333 0.500 0.667
Mg 0.333 0.000 0.667
P 0.807 0.743 0.558
P 0.197 0.249 0.454
O 0.121 0.746 0.590
O 0.798 0.734 0.425
O 0.873 0.264 0.406
O 0.197 0.253 0.569
O 0.657 0.944 0.577
O 0.325 0.064 0.404
O 0.663 0.547 0.580
O 0.322 0.454 0.415
Sb 0.663 0.502 0.342
Mg 0.683 0.995 0.344
P 0.126 0.735 0.216
P 0.541 0.266 0.117
O 0.444 0.723 0.259
O 0.129 0.721 0.096
O 0.224 0.277 0.075
O 0.538 0.279 0.238
O 0.985 0.930 0.248
O 0.682 0.071 0.086
O 0.985 0.536 0.251
O 0.682 0.464 0.083
Sb 0.004 0.499 0.992
Mg 0.984 0.005 0.989
P 0.470 0.752 0.880
P 0.860 0.258 0.776
O 0.794 0.736 0.928
O 0.470 0.748 0.765
O 0.546 0.254 0.744
O 0.869 0.266 0.909
O 0.342 0.937 0.930
O 0.009 0.056 0.757
O 0.345 0.546 0.919
O 0.003 0.454 0.754
Energy 31.26 meV per atom.

O16: a 6.330, b 7.821, c 8.872, α 116.2, β 90.0, γ 90.0
Mg 0.500 0.168 0.335
Mg 1.000 0.168 0.335
P 0.250 0.861 0.000
P 0.750 0.139 0.000
O 0.250 0.044 0.160
O 0.250 0.884 0.840
O 0.750 0.956 0.840
O 0.750 0.116 0.160
O 0.048 0.743 0.000
O 0.951 0.257 0.000
O 0.451 0.743 0.000
O 0.548 0.257 0.000
Sb 0.500 0.500 0.000
Sb 1.000 0.500 0.000
P 0.250 0.169 0.648
P 0.750 0.479 0.648
O 0.250 0.391 0.838
O 0.250 0.228 0.507
O 0.750 0.279 0.507
O 0.750 0.447 0.838
O 0.046 0.090 0.672
O 0.953 0.582 0.672
O 0.453 0.090 0.672
O 0.546 0.582 0.672
Mg 0.500 0.832 0.665
Mg 1.000 0.832 0.665
P 0.250 0.521 0.352
P 0.750 0.831 0.352
O 0.250 0.721 0.493
O 0.250 0.553 0.162
O 0.750 0.609 0.162
O 0.750 0.772 0.493
O 0.046 0.418 0.328
O 0.953 0.910 0.328
O 0.453 0.418 0.328
O 0.546 0.910 0.328
Energy 69.83 meV per atom.

O17: a 5.294, b 8.028, c 10.110, α 98.4, β 90.0, γ 109.3
Mg 0.168 0.338 0.851
Mg 1.000 0.001 0.990
P 0.631 0.263 0.011
P 0.698 0.397 0.658
O 0.352 0.187 0.943
O 0.834 0.187 0.943
O 0.971 0.466 0.727
O 0.494 0.466 0.727
O 0.595 0.191 0.157
O 0.724 0.448 0.511
O 0.730 0.461 0.039
O 0.594 0.189 0.642
Mg 0.847 0.694 0.133
Sb 0.668 0.337 0.327
P 0.292 0.585 0.362
P 0.378 0.757 0.984
O 0.014 0.508 0.282
O 0.493 0.508 0.282
O 0.657 0.837 0.061
O 0.179 0.837 0.061
O 0.269 0.539 0.499
O 0.406 0.812 0.847
O 0.393 0.788 0.351
O 0.277 0.556 0.982
Sb 0.493 0.986 0.503
Mg 0.322 0.645 0.689
P 0.973 0.947 0.679
P 0.028 0.056 0.309
O 0.693 0.863 0.589
O 0.169 0.863 0.589
O 0.321 0.136 0.396
O 0.814 0.136 0.396
O 0.931 0.863 0.801
O 0.073 0.147 0.191
O 0.071 0.143 0.684
O 0.930 0.862 0.313
Energy 70.24 meV per atom.

O18: a 4.755, b 7.931, c 10.968, α 86.0, β 82.7, γ 76.8
Mg 0.515 0.993 0.537
Sb 0.651 0.677 0.335
P 0.731 0.593 0.630
P 0.941 0.050 0.704
O 0.720 0.724 0.497
O 0.043 0.564 0.661
O 0.953 0.918 0.818
O 0.623 0.096 0.673
O 0.646 0.438 0.590
O 0.021 0.210 0.743
O 0.525 0.710 0.719
O 0.134 0.958 0.596
Mg 0.157 0.669 0.811
Mg 0.334 0.325 0.677
P 0.385 0.296 0.965
P 0.620 0.735 0.017
O 0.381 0.415 0.853
O 0.700 0.261 0.015
O 0.635 0.592 0.165
O 0.307 0.759 0.997
O 0.316 0.126 0.953
O 0.702 0.885 0.066
O 0.184 0.394 0.078
O 0.832 0.611 0.937
Sb 0.833 0.336 0.159
Mg 0.020 0.989 0.975
P 0.031 0.957 0.303
P 0.282 0.375 0.374
O 0.036 0.087 0.187
O 0.358 0.900 0.328
O 0.278 0.259 0.485
O 0.965 0.426 0.321
O 0.966 0.787 0.261
O 0.339 0.554 0.393
O 0.823 0.040 0.403
O 0.492 0.287 0.265
Energy 84.31 meV per atom.

## Every temperature

Canonical Monte Carlo (mchammer), cooling 16 boxes of 12×12×6 cells with 1728 shared sites, for about 106 kept sweeps at each temperature. Energies are from the lowest ordering in DFT, and ± is the standard error over the boxes. Vibrations are left out. The random limit has 58.21 meV per atom (its height over that ordering's fitted energy varies by ± 3.57 over refits), and an entropy of 0.1061 k per atom, from which the rest is integrated. Its error grows on cooling, and can take it below zero
| T (K) | Energy (meV/atom) | Heat capacity (k per shared site) | Entropy (k/atom) | Free energy (meV/atom) |
| --- | --- | --- | --- | --- |
| 40000 | 47.13 ± 0.08 | 0.018 ± 0.001 | 0.1045 | −313.00 |
| 16000 | 35.03 ± 0.06 | 0.065 ± 0.003 | 0.0983 | −100.55 |
| 9000 | 25.84 ± 0.03 | 0.120 ± 0.005 | 0.0891 | −43.25 |
| 6000 | 20.18 ± 0.03 | 0.135 ± 0.008 | 0.0800 | −21.16 |
| 4000 | 16.17 ± 0.02 | 0.137 ± 0.008 | 0.0703 | −8.05 |
| 3104 | 14.12 ± 0.03 | 0.169 ± 0.009 | 0.0635 | −2.85 |
| 3000 | 13.87 ± 0.04 | 0.193 ± 0.012 | 0.0625 | −2.29 |
| 2866 | 13.45 ± 0.04 | 0.201 ± 0.010 | 0.0609 | −1.58 |
| 2746 | 13.00 ± 0.06 | 0.244 ± 0.024 | 0.0590 | −0.96 |
| 2627 | 12.29 ± 0.13 | 0.376 ± 0.078 | 0.0559 | −0.37 |
| 2507 | 10.29 ± 0.44 | 1.647 ± 0.446 | 0.0469 | 0.17 |
| 2400 | 6.02 ± 0.89 | 1.083 ± 0.294 | 0.0266 | 0.51 |
| 2269 | 2.95 ± 0.76 | 0.630 ± 0.301 | 0.0114 | 0.72 |
| 2149 | 1.71 ± 0.52 | 0.351 ± 0.194 | 0.0049 | 0.81 |
| 2000 | 0.67 ± 0.25 | 0.079 ± 0.024 | −0.0010 | 0.83 |
| 1910 | 0.36 ± 0.22 | 0.045 ± 0.014 | −0.0028 | 0.82 |
| 1700 | 0.18 ± 0.18 | 0.008 ± 0.002 | −0.0040 | 0.76 |
| 1450 | 0.07 ± 0.15 | 0.006 ± 0.002 | −0.0047 | 0.67 |
| 1200 | 0.02 ± 0.15 | 0.003 ± 0.001 | −0.0052 | 0.56 |
| 1050 | −0.01 ± 0.15 | 0.003 ± 0.002 | −0.0055 | 0.49 |
| 900 | −0.04 ± 0.14 | 0.002 ± 0.002 | −0.0058 | 0.42 |
| 780 | −0.05 ± 0.13 | 0.002 ± 0.002 | −0.0060 | 0.36 |
| 680 | −0.07 ± 0.13 | 0.003 ± 0.002 | −0.0064 | 0.30 |
| 600 | −0.08 ± 0.13 | 0.003 ± 0.003 | −0.0066 | 0.26 |
| 520 | −0.09 ± 0.13 | 0.000 ± 0.000 | −0.0068 | 0.21 |
| 450 | −0.10 ± 0.13 | 0.000 ± 0.000 | −0.0069 | 0.17 |
| 390 | −0.11 ± 0.13 | 0.002 ± 0.002 | −0.0073 | 0.13 |
| 340 | −0.12 ± 0.13 | 0.002 ± 0.002 | −0.0074 | 0.10 |
| 300 | −0.12 ± 0.13 | 0.016 ± 0.016 | −0.0076 | 0.08 |
| 260 | −0.13 ± 0.12 | 0.003 ± 0.003 | −0.0079 | 0.05 |
| 225 | −0.13 ± 0.12 | 0.000 ± 0.000 | −0.0080 | 0.02 |
| 195 | −0.13 ± 0.12 | 0.004 ± 0.004 | −0.0081 | 0.00 |
| 170 | −0.14 ± 0.12 | 0.054 ± 0.054 | −0.0086 | −0.01 |
| 145 | −0.15 ± 0.12 | 0.000 ± 0.000 | −0.0093 | −0.03 |
| 125 | −0.15 ± 0.12 | 0.000 ± 0.000 | −0.0093 | −0.05 |
| 105 | −0.15 ± 0.12 | 0.000 ± 0.000 | −0.0093 | −0.07 |
| 90 | −0.15 ± 0.12 | 0.000 ± 0.000 | −0.0093 | −0.08 |
| 75 | −0.15 ± 0.12 | 0.000 ± 0.000 | −0.0093 | −0.09 |
| 62 | −0.15 ± 0.12 | 0.000 ± 0.000 | −0.0093 | −0.10 |
| 50 | −0.15 ± 0.12 | 0.000 ± 0.000 | −0.0098 | −0.11 |
| 40 | −0.15 ± 0.12 | 0.000 ± 0.000 | −0.0098 | −0.12 |

Order of Mg/Sb in those boxes. α is the Warren–Cowley parameter of a shell, with its number of neighbours: negative where unlike neighbours are commoner than by chance. The strongest wave's share of the occupations' variance, and the correlation beyond a quarter of the box along each axis (a root mean square), are near 0 without long-range order
| T (K) | α at 3.19 Å (2) | α at 4.70 Å (4) | α at 5.24 Å (2) | α at 5.68 Å (8) | α at 6.13 Å (4) | Strongest wave | Far along a | Far along b | Far along c |
| --- | --- | --- | --- | --- | --- | --- | --- | --- | --- |
| 40000 | −0.122 | −0.031 | −0.027 | −0.012 | −0.013 | 0.011 | 0.03 | 0.03 | 0.03 |
| 16000 | −0.260 | −0.054 | −0.039 | −0.008 | −0.017 | 0.012 | 0.03 | 0.03 | 0.03 |
| 9000 | −0.377 | −0.069 | −0.030 | −0.002 | −0.029 | 0.014 | 0.03 | 0.03 | 0.03 |
| 6000 | −0.447 | −0.082 | −0.023 | 0.005 | −0.037 | 0.016 | 0.03 | 0.03 | 0.03 |
| 4000 | −0.485 | −0.103 | −0.013 | 0.013 | −0.055 | 0.017 | 0.03 | 0.03 | 0.04 |
| 3104 | −0.495 | −0.122 | −0.013 | 0.015 | −0.061 | 0.020 | 0.03 | 0.03 | 0.05 |
| 3000 | −0.496 | −0.124 | −0.017 | 0.015 | −0.060 | 0.022 | 0.04 | 0.04 | 0.05 |
| 2866 | −0.497 | −0.133 | −0.024 | 0.021 | −0.056 | 0.024 | 0.04 | 0.04 | 0.06 |
| 2746 | −0.497 | −0.139 | −0.030 | 0.022 | −0.053 | 0.028 | 0.04 | 0.04 | 0.07 |
| 2627 | −0.498 | −0.160 | −0.048 | 0.036 | −0.040 | 0.040 | 0.05 | 0.05 | 0.10 |
| 2507 | −0.499 | −0.208 | −0.119 | 0.065 | 0.006 | 0.157 | 0.14 | 0.14 | 0.20 |
| 2400 | −0.499 | −0.328 | −0.279 | 0.144 | 0.112 | 0.475 | 0.40 | 0.39 | 0.45 |
| 2269 | −0.500 | −0.413 | −0.386 | 0.196 | 0.181 | 0.695 | 0.60 | 0.56 | 0.62 |
| 2149 | −0.500 | −0.452 | −0.438 | 0.223 | 0.216 | 0.796 | 0.66 | 0.64 | 0.70 |
| 2000 | −0.500 | −0.478 | −0.471 | 0.238 | 0.235 | 0.888 | 0.73 | 0.70 | 0.75 |
| 1910 | −0.500 | −0.485 | −0.478 | 0.242 | 0.239 | 0.915 | 0.75 | 0.72 | 0.77 |
| 1700 | −0.500 | −0.489 | −0.484 | 0.244 | 0.242 | 0.927 | 0.76 | 0.73 | 0.77 |
| 1450 | −0.500 | −0.491 | −0.487 | 0.246 | 0.244 | 0.934 | 0.76 | 0.74 | 0.78 |
| 1200 | −0.500 | −0.493 | −0.488 | 0.246 | 0.244 | 0.939 | 0.77 | 0.74 | 0.78 |
| 1050 | −0.500 | −0.493 | −0.488 | 0.247 | 0.244 | 0.942 | 0.77 | 0.74 | 0.78 |
| 900 | −0.500 | −0.494 | −0.489 | 0.247 | 0.245 | 0.944 | 0.77 | 0.75 | 0.78 |
| 780 | −0.500 | −0.494 | −0.490 | 0.247 | 0.245 | 0.945 | 0.77 | 0.75 | 0.78 |
| 680 | −0.500 | −0.495 | −0.491 | 0.247 | 0.245 | 0.948 | 0.77 | 0.75 | 0.78 |
| 600 | −0.500 | −0.495 | −0.491 | 0.247 | 0.246 | 0.949 | 0.77 | 0.75 | 0.78 |
| 520 | −0.500 | −0.495 | −0.492 | 0.248 | 0.246 | 0.949 | 0.77 | 0.75 | 0.79 |
| 450 | −0.500 | −0.495 | −0.492 | 0.248 | 0.246 | 0.950 | 0.78 | 0.75 | 0.79 |
| 390 | −0.500 | −0.496 | −0.492 | 0.248 | 0.246 | 0.951 | 0.78 | 0.75 | 0.79 |
| 340 | −0.500 | −0.496 | −0.492 | 0.248 | 0.246 | 0.952 | 0.78 | 0.75 | 0.79 |
| 300 | −0.500 | −0.496 | −0.492 | 0.248 | 0.246 | 0.952 | 0.78 | 0.75 | 0.79 |
| 260 | −0.500 | −0.496 | −0.493 | 0.248 | 0.246 | 0.953 | 0.78 | 0.75 | 0.79 |
| 225 | −0.500 | −0.496 | −0.493 | 0.248 | 0.246 | 0.953 | 0.78 | 0.75 | 0.79 |
| 195 | −0.500 | −0.496 | −0.493 | 0.248 | 0.246 | 0.953 | 0.78 | 0.75 | 0.79 |
| 170 | −0.500 | −0.496 | −0.493 | 0.248 | 0.247 | 0.953 | 0.78 | 0.75 | 0.79 |
| 145 | −0.500 | −0.496 | −0.493 | 0.248 | 0.247 | 0.954 | 0.78 | 0.75 | 0.79 |
| 125 | −0.500 | −0.496 | −0.493 | 0.248 | 0.247 | 0.954 | 0.78 | 0.75 | 0.79 |
| 105 | −0.500 | −0.496 | −0.493 | 0.248 | 0.247 | 0.954 | 0.78 | 0.75 | 0.79 |
| 90 | −0.500 | −0.496 | −0.493 | 0.248 | 0.247 | 0.954 | 0.78 | 0.75 | 0.79 |
| 75 | −0.500 | −0.496 | −0.493 | 0.248 | 0.247 | 0.954 | 0.78 | 0.75 | 0.79 |
| 62 | −0.500 | −0.496 | −0.493 | 0.248 | 0.247 | 0.954 | 0.78 | 0.75 | 0.79 |
| 50 | −0.500 | −0.496 | −0.493 | 0.248 | 0.247 | 0.954 | 0.78 | 0.75 | 0.79 |
| 40 | −0.500 | −0.496 | −0.493 | 0.248 | 0.247 | 0.954 | 0.78 | 0.75 | 0.79 |

The three sizes side by side, as 6×6×4 / 6×12×6 / 12×12×6 cells, with about 2667 / 344 / 106 kept sweeps at each temperature. A larger box whose energy stays above a smaller one's may have fallen out of equilibrium, and its entropy is then too high
| T (K) | Energy (meV/atom) | Heat capacity (k per shared site) | Strongest wave of Mg/Sb |
| --- | --- | --- | --- |
| 40000 | 46.76 / 47.08 / 47.13 | 0.02 / 0.02 / 0.02 | 0.05 / 0.02 / 0.01 |
| 16000 | 34.81 / 34.99 / 35.03 | 0.07 / 0.07 / 0.07 | 0.05 / 0.02 / 0.01 |
| 9000 | 25.66 / 25.80 / 25.84 | 0.12 / 0.12 / 0.12 | 0.06 / 0.02 / 0.01 |
| 6000 | 19.97 / 20.08 / 20.18 | 0.14 / 0.14 / 0.14 | 0.07 / 0.03 / 0.02 |
| 4000 | 16.08 / 16.16 / 16.17 | 0.14 / 0.14 / 0.14 | 0.07 / 0.03 / 0.02 |
| 3104 | 14.05 / 14.08 / 14.12 | 0.20 / 0.19 / 0.17 | 0.08 / 0.04 / 0.02 |
| 3000 | 13.68 / 13.82 / 13.87 | 0.24 / 0.22 / 0.19 | 0.09 / 0.04 / 0.02 |
| 2866 | 13.39 / 13.40 / 13.45 | 0.23 / 0.23 / 0.20 | 0.09 / 0.04 / 0.02 |
| 2746 | 12.41 / 12.40 / 13.00 | 0.55 / 1.05 / 0.24 | 0.11 / 0.09 / 0.03 |
| 2627 | 11.33 / 9.42 / 12.29 | 1.11 / 2.73 / 0.38 | 0.14 / 0.29 / 0.04 |
| 2507 | 6.73 / 2.73 / 10.29 | 2.50 / 2.95 / 1.65 | 0.30 / 0.80 / 0.16 |
| 2400 | 3.78 / 1.05 / 6.02 | 1.11 / 0.29 / 1.08 | 0.40 / 0.93 / 0.48 |
| 2269 | 2.17 / 0.52 / 2.95 | 0.30 / 0.20 / 0.63 | 0.45 / 0.96 / 0.70 |
| 2149 | 1.82 / 0.28 / 1.71 | 0.27 / 0.14 / 0.35 | 0.45 / 0.97 / 0.80 |
| 2000 | 1.41 / 0.08 / 0.67 | 0.15 / 0.09 / 0.08 | 0.46 / 0.98 / 0.89 |
| 1910 | 1.17 / −0.15 / 0.36 | 0.06 / 0.04 / 0.05 | 0.48 / 0.99 / 0.91 |
| 1700 | 0.90 / −0.22 / 0.18 | 0.01 / 0.02 / 0.01 | 0.50 / 1.00 / 0.93 |
| 1450 | 0.87 / −0.29 / 0.07 | 0.00 / 0.00 / 0.01 | 0.50 / 1.00 / 0.93 |
| 1200 | 0.86 / −0.31 / 0.02 | 0.00 / 0.00 / 0.00 | 0.50 / 1.00 / 0.94 |
| 1050 | 0.86 / −0.31 / −0.01 | 0.00 / 0.00 / 0.00 | 0.50 / 1.00 / 0.94 |
| 900 | 0.86 / −0.31 / −0.04 | 0.00 / 0.00 / 0.00 | 0.50 / 1.00 / 0.94 |
| 780 | 0.86 / −0.31 / −0.05 | 0.00 / 0.00 / 0.00 | 0.50 / 1.00 / 0.94 |
| 680 | 0.86 / −0.31 / −0.07 | 0.00 / 0.00 / 0.00 | 0.50 / 1.00 / 0.95 |
| 600 | 0.86 / −0.31 / −0.08 | 0.00 / 0.00 / 0.00 | 0.50 / 1.00 / 0.95 |
| 520 | 0.86 / −0.31 / −0.09 | 0.00 / 0.00 / 0.00 | 0.50 / 1.00 / 0.95 |
| 450 | 0.86 / −0.31 / −0.10 | 0.00 / 0.00 / 0.00 | 0.50 / 1.00 / 0.95 |
| 390 | 0.86 / −0.31 / −0.11 | 0.00 / 0.00 / 0.00 | 0.50 / 1.00 / 0.95 |
| 340 | 0.86 / −0.31 / −0.12 | 0.00 / 0.00 / 0.00 | 0.50 / 1.00 / 0.95 |
| 300 | 0.86 / −0.31 / −0.12 | 0.00 / 0.00 / 0.02 | 0.50 / 1.00 / 0.95 |
| 260 | 0.86 / −0.31 / −0.13 | 0.00 / 0.00 / 0.00 | 0.50 / 1.00 / 0.95 |
| 225 | 0.86 / −0.31 / −0.13 | 0.00 / 0.00 / 0.00 | 0.50 / 1.00 / 0.95 |
| 195 | 0.86 / −0.31 / −0.13 | 0.00 / 0.00 / 0.00 | 0.50 / 1.00 / 0.95 |
| 170 | 0.86 / −0.31 / −0.14 | 0.00 / 0.00 / 0.05 | 0.50 / 1.00 / 0.95 |
| 145 | 0.86 / −0.31 / −0.15 | 0.00 / 0.00 / 0.00 | 0.50 / 1.00 / 0.95 |
| 125 | 0.86 / −0.31 / −0.15 | 0.00 / 0.00 / 0.00 | 0.50 / 1.00 / 0.95 |
| 105 | 0.86 / −0.31 / −0.15 | 0.00 / 0.00 / 0.00 | 0.50 / 1.00 / 0.95 |
| 90 | 0.86 / −0.31 / −0.15 | 0.00 / 0.00 / 0.00 | 0.50 / 1.00 / 0.95 |
| 75 | 0.86 / −0.31 / −0.15 | 0.00 / 0.00 / 0.00 | 0.50 / 1.00 / 0.95 |
| 62 | 0.86 / −0.31 / −0.15 | 0.00 / 0.00 / 0.00 | 0.50 / 1.00 / 0.95 |
| 50 | 0.86 / −0.31 / −0.15 | 0.00 / 0.00 / 0.00 | 0.50 / 1.00 / 0.95 |
| 40 | 0.86 / −0.31 / −0.15 | 0.00 / 0.00 / 0.00 | 0.50 / 1.00 / 0.95 |
